# More states and competing phases in DFT: Mg5Sn4O2F14

DFT here is VASP in r²SCAN+rVV10.

MgSn2F6, as DFT relaxed it:
P21/c; a 5.447, b 7.623, c 8.932, α 90.0, β 124.0, γ 90.0
Mg 2d 0.500 0.000 0.500
Sn 4e 0.228 0.124 0.761
F 4e 0.677 0.608 0.238
F 4e 0.217 0.697 0.891
F 4e 0.799 0.871 0.485
Mg has 6 F at 1.96–1.97 Å; Sn has 3 F at 2.08–2.12 Å.

The relaxation of MgSn2F6 on the coarser k-mesh, printed by the script:
step   energy/eV  volume/Å³  force/(eV/Å)  pressure/GPa  cycles
   1  -190.77209    332.732        0.0387        -1.036      11
   2  -190.79892    326.119        0.0438         -0.86      11
   3  -190.84234    315.492        0.0243        -0.424      12
   4  -190.85347    306.569        0.0301         0.131      11
   5  -190.85376    307.527        0.0113        -0.027      14

VASP's OSZICAR for MgSn2F6, on the final 4×3×3 k-mesh:
       N       E                     dE             d eps       ncg     rms          rms(c)
DAV:   1    -0.190796250949E+03   -0.19080E+03   -0.33432E+00  4920   0.296E+01    0.121E+00
DAV:   2    -0.190834413026E+03   -0.38162E-01   -0.39623E-01  5264   0.632E+00    0.967E-01
DAV:   3    -0.190853440384E+03   -0.19027E-01   -0.10751E-01  5368   0.360E+00    0.534E-01
DAV:   4    -0.190853892906E+03   -0.45252E-03   -0.10426E-02  5360   0.170E+00    0.352E-01
DAV:   5    -0.190855629502E+03   -0.17366E-02   -0.13315E-02  5136   0.116E+00    0.188E-01
DAV:   6    -0.190855403553E+03    0.22595E-03   -0.30861E-03  5256   0.825E-01    0.422E-02
DAV:   7    -0.190855373823E+03    0.29731E-04   -0.64515E-04  4944   0.273E-01    0.203E-02
DAV:   8    -0.190855310453E+03    0.63370E-04   -0.11688E-04  3064   0.970E-02    0.985E-03
DAV:   9    -0.190855300157E+03    0.10296E-04   -0.17196E-05  2520   0.698E-02    0.247E-03
DAV:  10    -0.190855307968E+03   -0.78107E-05   -0.40316E-06  2016   0.522E-02    0.119E-03
DAV:  11    -0.190855306726E+03    0.12412E-05   -0.35076E-06  2016   0.360E-02
   1 F= -.19085531E+03 E0= -.19085531E+03  d E =-.353327E-11

MgSnF4, as DFT relaxed it:
P-1; a 4.922, b 5.370, c 6.529, α 73.3, β 70.4, γ 89.8
Mg 1h 0.500 0.500 0.500
Mg 1b 0.000 0.000 0.500
Sn 2i 0.741 0.235 0.058
F 2i 0.314 0.048 0.196
F 2i 0.153 0.673 0.616
F 2i 0.260 0.157 0.616
F 2i 0.480 0.534 0.193
Mg has 6 F at 1.96–2.01 Å; Sn has 5 F at 2.11–2.53 Å.

The relaxation of MgSnF4 on the coarser k-mesh, printed by the script:
step   energy/eV  volume/Å³  force/(eV/Å)  pressure/GPa  cycles
   1  -116.86748    159.068        0.0623        -1.238      11
   2  -116.88168    155.906        0.0525        -0.338      11
   3  -116.88535    154.871        0.0087         0.008      11

VASP's OSZICAR for MgSnF4, on the final 5×5×4 k-mesh:
       N       E                     dE             d eps       ncg     rms          rms(c)
DAV:   1    -0.116861270992E+03   -0.11686E+03   -0.21686E+00 11336   0.267E+01    0.944E-01
DAV:   2    -0.116875987561E+03   -0.14717E-01   -0.24232E-01 11584   0.556E+00    0.581E-01
DAV:   3    -0.116884369572E+03   -0.83820E-02   -0.36180E-02 11872   0.224E+00    0.330E-01
DAV:   4    -0.116885532037E+03   -0.11625E-02   -0.49938E-03 12320   0.906E-01    0.170E-01
DAV:   5    -0.116885779006E+03   -0.24697E-03   -0.27976E-03  9096   0.371E-01    0.458E-02
DAV:   6    -0.116885786036E+03   -0.70302E-05   -0.52360E-04 11128   0.258E-01    0.207E-02
DAV:   7    -0.116885683636E+03    0.10240E-03   -0.86348E-05  8688   0.921E-02    0.801E-03
DAV:   8    -0.116885623054E+03    0.60582E-04   -0.34845E-05  7760   0.491E-02    0.493E-03
DAV:   9    -0.116885607865E+03    0.15189E-04   -0.21952E-06  5368   0.322E-02    0.242E-03
DAV:  10    -0.116885615290E+03   -0.74252E-05   -0.11585E-06  5072   0.251E-02    0.362E-04
DAV:  11    -0.116885615038E+03    0.25210E-06   -0.70522E-07  4874   0.222E-02
   1 F= -.11688562E+03 E0= -.11688562E+03  d E =-.281066E-24

Mg2SnF6, as DFT relaxed it:
P-31m; a 5.233, b 5.233, c 5.060, α 90.0, β 90.0, γ 120.0
Mg 2d 0.333 0.667 0.500
Sn 1a 0.000 0.000 0.000
F 6k 0.000 0.631 0.712
Mg has 6 F at 1.98 Å; Sn has 6 F at 2.42 Å.

The relaxation of Mg2SnF6 on the coarser k-mesh, printed by the script:
step  energy/eV  volume/Å³  force/(eV/Å)  pressure/GPa  cycles
   1  -79.26265    122.058        0.0472        -1.516       9
   2  -79.27068    119.631        0.0475        -0.041      10
   3  -79.27272    120.006        0.0051        -0.089      11

VASP's OSZICAR for Mg2SnF6, on the final 5×5×5 k-mesh:
       N       E                     dE             d eps       ncg     rms          rms(c)
DAV:   1    -0.792702709968E+02   -0.79270E+02   -0.12520E+00  2600   0.122E+01    0.785E-01
DAV:   2    -0.792713920255E+02   -0.11210E-02   -0.13677E-01  3080   0.423E+00    0.596E-01
DAV:   3    -0.792715213375E+02   -0.12931E-03   -0.16509E-02  2536   0.140E+00    0.278E-01
DAV:   4    -0.792724311931E+02   -0.90986E-03   -0.46853E-03  2880   0.120E+00    0.885E-02
DAV:   5    -0.792728650366E+02   -0.43384E-03   -0.13171E-03  2812   0.358E-01    0.396E-02
DAV:   6    -0.792729555698E+02   -0.90533E-04   -0.20635E-04  2484   0.244E-01    0.193E-02
DAV:   7    -0.792729842910E+02   -0.28721E-04   -0.47482E-05  2504   0.116E-01    0.918E-03
DAV:   8    -0.792729843226E+02   -0.31593E-07   -0.65466E-06  2008   0.231E-02
   1 F= -.79272984E+02 E0= -.79272984E+02  d E =-.752421E-29

MgSnF6, as DFT relaxed it:
R-3; a 5.041, b 5.041, c 13.786, α 90.0, β 90.0, γ 120.0
Mg 3b 0.333 0.667 0.167
Sn 3a 0.000 0.000 0.000
F 18f 0.036 0.334 0.083
Mg has 6 F at 1.97 Å; Sn has 6 F at 1.97 Å.

The relaxation of MgSnF6 on the coarser k-mesh, printed by the script:
step  energy/eV  volume/Å³  force/(eV/Å)  pressure/GPa  cycles
   1  -70.81711    107.559        0.0409        -1.592       9
   2  -70.82995    105.416        0.0517        -1.432       9
   3  -70.84488    100.487         0.014        -0.093      13
   4  -70.84523    101.151        0.0092         0.112      12

VASP's OSZICAR for MgSnF6, on the final 6×6×5 k-mesh:
       N       E                     dE             d eps       ncg     rms          rms(c)
DAV:   1    -0.708469114111E+02   -0.70847E+02   -0.14162E+00  9808   0.359E+01    0.137E+00
DAV:   2    -0.708472784980E+02   -0.36709E-03   -0.10731E-01 11704   0.445E+00    0.104E+00
DAV:   3    -0.708462333250E+02    0.10452E-02   -0.12084E-02 11376   0.406E+00    0.303E-01
DAV:   4    -0.708464205758E+02   -0.18725E-03   -0.44535E-03 12848   0.133E+00    0.241E-01
DAV:   5    -0.708464951364E+02   -0.74561E-04   -0.22059E-04 12448   0.209E-01    0.630E-02
DAV:   6    -0.708464528022E+02    0.42334E-04   -0.10583E-04 12624   0.327E-01    0.652E-02
DAV:   7    -0.708464617922E+02   -0.89900E-05   -0.29626E-06  7592   0.252E-02    0.371E-02
DAV:   8    -0.708464641001E+02   -0.23079E-05   -0.20724E-06  6344   0.208E-02
   1 F= -.70846464E+02 E0= -.70846464E+02  d E =-.350777E-28

Sn3O2F2, as DFT relaxed it:
Pnma; a 12.237, b 5.308, c 8.598, α 90.0, β 90.0, γ 90.0
Sn 4c 0.083 0.250 0.690
Sn 4c 0.068 0.250 0.098
Sn 4c 0.218 0.750 0.871
O 8d 0.078 0.002 0.894
F 4c 0.163 0.750 0.644
F 4c 0.252 0.750 0.239
Sn has 3 or 4 O/F at 2.05–2.23 Å.

The relaxation of Sn3O2F2 on the coarser k-mesh, printed by the script:
step   energy/eV  volume/Å³  force/(eV/Å)  pressure/GPa  cycles
   1  -410.55264    585.314        0.1275        -0.812      12
   2  -410.58172    573.671        0.1326        -0.535      12
   3  -410.64945    564.816        0.0556         -0.18      14
   4  -410.66482    559.834        0.0349         0.057      15
   5  -410.67325     557.08        0.0411         0.156      14
   6  -410.68275    555.168        0.0596         0.272      14
   7  -410.68501    556.244        0.0611         0.213      14
   8  -410.68818    557.871        0.0326         0.145      14
   9  -410.69014    558.517        0.0078         0.069      17

VASP's OSZICAR for Sn3O2F2, on the final 5×3×2 k-mesh:
       N       E                     dE             d eps       ncg     rms          rms(c)
DAV:   1    -0.411953971565E+03   -0.41195E+03   -0.18754E+01  7816   0.498E+01    0.823E+00
DAV:   2    -0.410556354025E+03    0.13976E+01   -0.40038E+00  7896   0.372E+01    0.299E+00
DAV:   3    -0.410708000114E+03   -0.15165E+00   -0.13774E+00  7568   0.617E+00    0.191E+00
DAV:   4    -0.410711731953E+03   -0.37318E-02   -0.21597E-01  8152   0.862E+00    0.977E-01
DAV:   5    -0.410710620323E+03    0.11116E-02   -0.63688E-02  8136   0.316E+00    0.410E-01
DAV:   6    -0.410709255686E+03    0.13646E-02   -0.15904E-02  7640   0.145E+00    0.123E-01
DAV:   7    -0.410709246459E+03    0.92266E-05   -0.24022E-03  7840   0.495E-01    0.688E-02
DAV:   8    -0.410709254175E+03   -0.77153E-05   -0.52348E-04  5992   0.387E-01    0.449E-02
DAV:   9    -0.410708994172E+03    0.26000E-03   -0.21747E-04  4976   0.184E-01    0.132E-02
DAV:  10    -0.410708946911E+03    0.47261E-04   -0.65380E-05  4360   0.860E-02    0.139E-02
DAV:  11    -0.410708928993E+03    0.17918E-04   -0.15605E-05  3240   0.753E-02    0.612E-03
DAV:  12    -0.410708900167E+03    0.28826E-04   -0.13562E-05  2976   0.627E-02    0.195E-03
DAV:  13    -0.410708897124E+03    0.30430E-05   -0.70042E-06  2808   0.507E-02
   1 F= -.41070890E+03 E0= -.41070890E+03  d E =-.280909E-29

Sn5O6, as DFT relaxed it:
P21/c; a 13.535, b 4.829, c 5.796, α 90.0, β 92.7, γ 90.0
Sn 4e 0.599 0.003 0.181
Sn 4e 0.804 0.998 0.650
Sn 2a 0.000 0.500 0.500
O 4e 0.861 0.180 0.961
O 4e 0.057 0.197 0.293
O 4e 0.456 0.319 0.628
Sn has 3 or 6 O at 2.07–2.13 Å.

The relaxation of Sn5O6 on the coarser k-mesh, printed by the script:
step   energy/eV  volume/Å³  force/(eV/Å)  pressure/GPa  cycles
   1  -346.42145    394.015         0.133        -0.483      14
   2  -346.44874    386.171        0.1349         0.015      13
   3  -346.47065    377.886        0.0748         0.361      12
   4  -346.47471     377.45        0.0177         0.098      13
   5  -346.47595    378.392        0.0134        -0.027      15

VASP's OSZICAR for Sn5O6, on the final 5×4×2 k-mesh:
       N       E                     dE             d eps       ncg     rms          rms(c)
DAV:   1    -0.348638048072E+03   -0.34864E+03   -0.20944E+01  8016   0.835E+01    0.927E+00
DAV:   2    -0.346366008286E+03    0.22720E+01   -0.60221E+00  8568   0.661E+01    0.244E+00
DAV:   3    -0.346493657850E+03   -0.12765E+00   -0.23535E+00  8952   0.139E+01    0.171E+00
DAV:   4    -0.346489904025E+03    0.37538E-02   -0.17875E-01  9000   0.706E+00    0.145E+00
DAV:   5    -0.346493699672E+03   -0.37956E-02   -0.36257E-02  9208   0.242E+00    0.658E-01
DAV:   6    -0.346494638103E+03   -0.93843E-03   -0.16482E-02  9424   0.249E+00    0.118E-01
DAV:   7    -0.346494726871E+03   -0.88769E-04   -0.35664E-03  8528   0.700E-01    0.202E-01
DAV:   8    -0.346494724576E+03    0.22957E-05   -0.23515E-04  8752   0.181E-01    0.165E-01
DAV:   9    -0.346494331237E+03    0.39334E-03   -0.49900E-04  8480   0.520E-01    0.153E-02
DAV:  10    -0.346494271641E+03    0.59596E-04   -0.67219E-05  6056   0.110E-01    0.155E-02
DAV:  11    -0.346494259626E+03    0.12015E-04   -0.67423E-06  3552   0.637E-02    0.653E-03
DAV:  12    -0.346494258063E+03    0.15627E-05   -0.40415E-06  3504   0.618E-02
   1 F= -.34649426E+03 E0= -.34649426E+03  d E =-.268627E-17

Sn3O4, as DFT relaxed it:
P42/mbc; a 8.630, b 8.630, c 6.207, α 90.0, β 90.0, γ 90.0
Sn 8h 0.164 0.853 0.500
Sn 4d 0.000 0.500 0.750
O 8h 0.874 0.400 0.500
O 8g 0.169 0.331 0.750
Sn has 3 or 6 O at 2.06–2.21 Å.

The relaxation of Sn3O4 on the coarser k-mesh, printed by the script:
step   energy/eV  volume/Å³  force/(eV/Å)  pressure/GPa  cycles
   1  -429.27865    470.128        0.0799        -1.089      13
   2  -429.30535    460.787        0.0874         0.071      12
   3  -429.31248    462.206        0.0146         0.101      17

VASP's OSZICAR for Sn3O4, on the final 4×3×3 k-mesh:
       N       E                     dE             d eps       ncg     rms          rms(c)
DAV:   1    -0.429303774606E+03   -0.42930E+03   -0.58965E+00  5632   0.313E+01    0.374E+00
DAV:   2    -0.429333982238E+03   -0.30208E-01   -0.71729E-01  5768   0.122E+01    0.202E+00
DAV:   3    -0.429370389676E+03   -0.36407E-01   -0.26648E-01  6008   0.488E+00    0.113E+00
DAV:   4    -0.429372599635E+03   -0.22100E-02   -0.29743E-02  5424   0.206E+00    0.122E+00
DAV:   5    -0.429377466409E+03   -0.48668E-02   -0.13631E-02  5480   0.174E+00    0.453E-01
DAV:   6    -0.429372274585E+03    0.51918E-02   -0.16128E-02  5672   0.264E+00    0.227E-01
DAV:   7    -0.429372453645E+03   -0.17906E-03   -0.29707E-03  5304   0.310E-01    0.290E-01
DAV:   8    -0.429372407329E+03    0.46316E-04   -0.15904E-04  4584   0.201E-01    0.180E-01
DAV:   9    -0.429372011889E+03    0.39544E-03   -0.21089E-03  5128   0.544E-01    0.370E-01
DAV:  10    -0.429371736139E+03    0.27575E-03   -0.25640E-04  4472   0.251E-01    0.233E-01
DAV:  11    -0.429371685130E+03    0.51009E-04   -0.17210E-04  4280   0.132E-01    0.117E-01
DAV:  12    -0.429371577269E+03    0.10786E-03   -0.31340E-05  2544   0.916E-02    0.136E-01
DAV:  13    -0.429371705541E+03   -0.12827E-03   -0.62721E-05  3160   0.201E-01    0.945E-03
DAV:  14    -0.429371709377E+03   -0.38354E-05   -0.85930E-05  3200   0.699E-02    0.412E-02
DAV:  15    -0.429371705507E+03    0.38697E-05   -0.13562E-05  2112   0.570E-02
   1 F= -.42937171E+03 E0= -.42937171E+03  d E =-.393030E-17
